# A molecule's splitting by DFT for F1-2: La2GaCu10Si5Sb6

Its self-consistent runs, the preliminary ones and those for corrections included. Energies and band edges depend on the cutoff and k-points, and different programs and functionals share no zero. A gap that is reported also takes in k-points off these meshes
| Program | Functional | Cutoff (eV) | Cell | Å³/atom | k-points | Energy (eV) | Band edges on its mesh (eV) | Pressure (GPa) | Largest force (eV/Å) |
| --- | --- | --- | --- | --- | --- | --- | --- | --- | --- |
| Our DFT code | r2scan | 500 | La4Cu20Ga2Si10Sb12 | 18.153 | 7 | −249652.79182 |  | 1.095 | 0.3035 |
| Our DFT code | r2scan | 500 | La4Cu20Ga2Si10Sb12 | 18.398 | 26 | −249652.87181 |  | 0.003 | 0.0035 |
| Our DFT code | r2scan | 500 | La4Cu20Ga2Si10Sb12 | 18.398 | 62 | −249652.90317 |  | −0.006 | 0.0231 |
| Our DFT code | r2scan | 500 | Ga2Cu20Sb12Si10La4 | 33.268 | 16 | −249648.76517 |  | −0.723 | 0.3017 |
| Our DFT code | r2scan | 500 | Ga2Cu20Sb12Si10La4 | 33.268 | 16 | −249648.78320 |  | −0.716 | 0.1380 |
| Our DFT code | r2scan | 500 | H2 | 975.000 | 1 | −31.89127 | −10.8019 0.0807 | 0.000 | 0.0089 |
| Our DFT code | r2scan | 500 | Ga2Cu20Sb12Si10La4H2 | 31.938 | 11 | −249680.61814 |  | −0.680 | 0.2343 |
| Our DFT code | r2scan | 500 | Ga2Cu20Sb12Si10La4 | 33.268 | 11 | −249648.80714 |  | −0.719 | 0.1474 |
| Our DFT code | r2scan | 500 | Ga2Cu20Sb12Si10La4H2 | 31.938 | 11 | −249680.33642 |  | −0.697 | 0.2296 |
| Our DFT code | r2scan | 500 | Ga2Cu20Sb12Si10La4H2 | 31.938 | 11 | −249679.97109 |  | −0.710 | 0.2951 |
| Our DFT code | r2scan | 500 | Ga2Cu20Sb12Si10La4 | 33.268 | 11 | −249648.79072 |  | −0.726 | 0.2995 |
| Our DFT code | r2scan | 500 | Ga2Cu20Sb12Si10La4H2 | 31.938 | 11 | −249680.62956 |  | −0.699 | 0.1912 |
| Our DFT code | r2scan | 500 | Ga2Cu20Sb12Si10La4H2 | 31.938 | 11 | −249680.63061 |  | −0.702 | 0.1777 |
| Our DFT code | r2scan | 500 | Ga2Cu20Sb12Si10La4H2 | 31.938 | 11 | −249680.64855 |  | −0.713 | 0.2404 |
| Our DFT code | r2scan | 500 | Ga2Cu20Sb12Si10La4H2 | 31.938 | 11 | −249680.70205 |  | −0.712 | 0.1477 |
| Our DFT code | r2scan | 500 | Ga2Cu20Sb12Si10La4H2 | 31.938 | 11 | −249680.68522 |  | −0.687 | 0.1466 |
| Our DFT code | r2scan | 500 | Ga2Cu20Sb12Si10La4H2 | 31.938 | 11 | −249680.66168 |  | −0.658 | 0.1422 |
| Our DFT code | r2scan | 500 | Ga2Cu20Sb12Si10La4H2 | 31.938 | 11 | −249680.65461 |  | −0.650 | 0.1409 |
| Our DFT code | r2scan | 500 | Ga2Cu20Sb12Si10La4H2 | 31.938 | 11 | −249680.66382 |  | −0.657 | 0.1440 |
| Our DFT code | r2scan | 500 | Ga2Cu20Sb12Si10La4H2 | 31.938 | 11 | −249680.69000 |  | −0.675 | 0.1522 |
| Our DFT code | r2scan | 500 | Ga2Cu20Sb12Si10La4H2 | 31.938 | 11 | −249680.72996 |  | −0.704 | 0.1687 |
| Our DFT code | r2scan | 500 | Ga2Cu20Sb12Si10La4H2 | 31.938 | 11 | −249680.71481 |  | −0.589 | 0.1853 |
| Our DFT code | r2scan | 500 | Ga2Cu20Sb12Si10La4H2 | 31.938 | 11 | −249680.66346 |  | −0.623 | 0.1944 |
| Our DFT code | r2scan | 500 | Ga2Cu20Sb12Si10La4H2 | 31.938 | 11 | −249680.60989 |  | −0.610 | 0.2377 |
| Our DFT code | r2scan | 500 | Ga2Cu20Sb12Si10La4H2 | 31.938 | 11 | −249680.57590 |  | −0.625 | 0.2395 |
| Our DFT code | r2scan | 500 | Ga2Cu20Sb12Si10La4H2 | 31.938 | 11 | −249680.57935 |  | −0.655 | 0.1945 |
| Our DFT code | r2scan | 500 | Ga2Cu20Sb12Si10La4H2 | 31.938 | 11 | −249680.60331 |  | −0.675 | 0.2287 |
| Our DFT code | r2scan | 500 | Ga2Cu20Sb12Si10La4H2 | 31.938 | 11 | −249680.61274 |  | −0.657 | 0.2441 |
| Our DFT code | r2scan | 500 | Ga2Cu20Sb12Si10La4H2 | 31.938 | 11 | −249680.57495 |  | −0.646 | 0.2180 |
| Our DFT code | r2scan | 500 | Ga2Cu20Sb12Si10La4H2 | 31.938 | 11 | −249680.58423 |  | −0.641 | 0.1357 |
| Our DFT code | r2scan | 500 | Ga2Cu20Sb12Si10La4H2 | 31.938 | 11 | −249680.58402 |  | −0.634 | 0.1335 |
| Our DFT code | r2scan | 500 | Ga2Cu20Sb12Si10La4H2 | 31.938 | 11 | −249680.58568 |  | −0.637 | 0.1311 |
| Our DFT code | r2scan | 500 | Ga2Cu20Sb12Si10La4H2 | 31.938 | 11 | −249680.58779 |  | −0.644 | 0.1305 |
| Our DFT code | r2scan | 500 | Ga2Cu20Sb12Si10La4H2 | 31.938 | 11 | −249680.80640 |  | −0.675 | 0.1445 |
| Our DFT code | r2scan | 500 | Ga2Cu20Sb12Si10La4H2 | 31.938 | 11 | −249680.68256 |  | −0.696 | 0.6979 |
| Our DFT code | r2scan | 500 | Ga2Cu20Sb12Si10La4H2 | 31.938 | 11 | −249680.68167 |  | −0.702 | 0.8936 |
| Our DFT code | r2scan | 500 | Ga2Cu20Sb12Si10La4H2 | 31.938 | 11 | −249680.61246 |  | −0.657 | 0.2430 |
| Our DFT code | r2scan | 500 | Ga2Cu20Sb12Si10La4H2 | 31.938 | 11 | −249680.81082 |  | −0.686 | 0.1432 |
| Our DFT code | r2scan | 500 | Ga2Cu20Sb12Si10La4H2 | 31.938 | 11 | −249680.78302 |  | −0.675 | 0.2554 |
| Our DFT code | r2scan | 500 | Ga2Cu20Sb12Si10La4H2 | 31.938 | 18 | −249680.60066 |  | −0.692 | 0.1888 |
| Our DFT code | r2scan | 500 | Ga2Cu20Sb12Si10La4 | 33.268 | 18 | −249648.79400 |  | −0.716 | 0.1427 |
| Our DFT code | r2scan | 500 | Ga2Cu20Sb12Si10La4H2 | 31.938 | 18 | −249680.56308 |  | −0.629 | 0.1290 |
| Our DFT code | r2scan | 500 | Ga2Cu20Sb12Si10La4H2 | 31.938 | 18 | −249680.80013 |  | −0.682 | 0.1389 |
| Our DFT code | r2scan | 500 | Ga2Cu20Sb12Si10La4H2 | 31.938 | 18 | −249680.75638 |  | −0.666 | 0.2528 |

Further known sources of error: the slab's atoms that were held still.
